# Optical properties: YMnCNO3, polymorph S3

The nominal charges in YMnCNO3 are Y +3, Mn +2, C +4, N -3 and O -2.

Optical properties of YMnCNO3 in polymorph S3
Structure: S3 (P2), 28 atoms
Spins: collinear, with opposed sublattices, the lowest order found in this cell; U − J: Mn 1.8 eV, as calculated in VASP for this composition, chosen within the range tried to match HSE06's moment
Method: independent electrons in r²SCAN+rVV10+U, shifted by 1.03 eV to HSE06's gap
Left out: excitons, local fields (not in the ±; a field response has them), transitions that need a phonon, spin–orbit coupling in the spectrum, bands over 23 eV up, transitions within an open shell


VASP, static dielectric tensor before the shift
     E(ev)        X           Y           Z          XY          YZ          ZX
    0.000000    3.466855    4.450195    3.623708   -0.000626   -0.292827    0.000525

VASP, HSE06's levels at the band edges (eV)
 spin component 2
 k-point     3 :       0.5000    0.0000    0.0000
  band No.  band energies     occupation
    105       3.4874      1.00000
    106       3.7319      1.00000
    107       7.9322      0.00000
    108       8.0308      0.00000
 spin component 2
 k-point     1 :       0.0000    0.0000    0.0000
  band No.  band energies     occupation
    105       3.0217      1.00000
    106       3.5190      1.00000
    107       7.5662      0.00000
    108       8.1626      0.00000

Direct transitions in r²SCAN+rVV10+U, with oscillator strengths f along x, y, z
lowest: 2.989 eV at Γ in spin 2, (Mn d 59% and O p 31%) → (Mn d 42% and O s 13%), f = 0.0063, 0.0001, 0.0288
lowest with f ≥ 0.05: 3.491 eV at Γ in spin 2, (Mn d 55% and O p 31%) → (Mn d 42% and O s 13%), f = 0.0053, 0.0249, 0.0570

First and highest prominent peaks of the mean ε₂ below 14 eV
4.68 eV: 0.93, Mn d → Mn d 23% and O p → Mn d 12%
8.34 eV: 4.44, O p → Mn d 21% and O p → Y d 14%

Gap within each spin, in r²SCAN+U and in HSE06, both at 500 eV on a 4×2×1 mesh plus the band edges' points, with no rVV10 (eV)
spin 1: 2.88, 3.84
spin 2: 2.87, 3.83

Colour of daylight after 10 µm (CIELAB)
after the shift: L* 100, a* 0, b* 0
with no shift: L* 100, a* 0, b* 1

Values (± is the change between k-meshes, and at least the last digit)
Gap in r²SCAN+rVV10+U (eV): 2.80
Gap in HSE06 (eV): 3.83 ± 0.03
Least direct gap after the shift (eV): 4.02 ± 0.03
Mean electronic permittivity after the shift: 3.54 ± 0.01
Most that the missing bands could add to it, by the sum rule: 0.73
Mean permittivity with no shift: 3.85
Mean index at 589 nm: 1.918 ± 0.003
Birefringence at 589 nm without local fields: 0.259 ± 0.001
Abbe number: 31 ± 1
Energy at which absorption first reaches 1 per µm (eV): 4.15 ± 0.08
Absorption 0.5 eV above the least direct gap (1/µm): 2.6 ± 0.4



Wall time and hardware
r²SCAN+rVV10+U, self-consistent (for the spectrum), in VASP at 600 eV, 28 atoms of S3 (P2), 16 k-points, 132 bands: 788 s on 16 CPU cores (AMD EPYC)
r²SCAN+rVV10+U, dielectric function at the held density (for the spectrum), in VASP at 600 eV, 28 atoms of S3 (P2), 6 k-points, 216 bands: 335 s on 16 CPU cores (AMD EPYC)
r²SCAN+rVV10+U, dielectric function at the held density (for the spectrum), in VASP at 600 eV, 28 atoms of S3 (P2), 20 k-points, 224 bands: 801 s on 16 CPU cores (AMD EPYC)
r²SCAN+rVV10+U, dipoles at single k-points at the held density (for the spectrum), in VASP at 600 eV, 28 atoms of S3 (P2), 2 k-points, 144 bands: 95 s on 16 CPU cores (AMD EPYC)
r²SCAN+U, self-consistent (for HSE06's gap), in VASP at 500 eV, 28 atoms of S3 (P2), 6 k-points, 132 bands: 252 s on 16 CPU cores (Intel(R) Xeon(R) Processor)
r²SCAN+U, continued with the band edges' points (for HSE06's gap), in VASP at 500 eV, 28 atoms of S3 (P2), 7 k-points, 132 bands: 157 s on 16 CPU cores (Intel(R) Xeon(R) Processor)
HSE06, self-consistent from converged r²SCAN+U orbitals (for HSE06's gap), in VASP at 500 eV, 28 atoms of S3 (P2), 7 k-points, 132 bands: 2239 s on 16 CPU cores (Intel(R) Xeon(R) Processor)
r²SCAN+U, self-consistent (for the error bar of HSE06's gap), in VASP at 500 eV, 28 atoms of S3 (P2), 4 k-points, 132 bands: 160 s on 16 CPU cores (AMD EPYC)
r²SCAN+U, continued with the band edges' points (for the error bar of HSE06's gap), in VASP at 500 eV, 28 atoms of S3 (P2), 5 k-points, 132 bands: 100 s on 16 CPU cores (AMD EPYC)
HSE06, self-consistent from converged r²SCAN+U orbitals (for the error bar of HSE06's gap), in VASP at 500 eV, 28 atoms of S3 (P2), 5 k-points, 144 bands: 1268 s on 16 CPU cores (AMD EPYC)

Further known sources of error: the limited number of empty bands.
